# Excerpts of the magnetic runs: CeCr2AgO8 (part 2 of 3)

These runs are our DFT code's, and start from VASP's structure. Unless another functional is named they are based on r²SCAN, with a Hubbard U where the polymorph has one.

The nominal charges in CeCr2AgO8 are Ce +3, Cr +6, Ag +1 and O -2.

Heisenberg fit, E = −Σ J s·s′ over pairs of unit spins within 7.0 Å, polymorph F1: 16 orders, rms energy 0.070 meV, rms miss of an order that is left out 0.017 meV
pair   distance (Å)  pairs a cell  J (meV)  error (meV)
Ce–Ce  4.01–4.02     2             -0.019   0.003
Ce–Ce  6.28–6.28     1             -0.009   0.003
Ce–Ce  6.31–6.31     1             0.002    0.003
Ce–Ce  6.41–6.42     2             -0.006   0.002
Ce–Ce  6.85–6.85     2             0.000    0.002
Ce–Ce  6.98–6.98     2             0.000    0.002

Our DFT code, HSE06, polymorph F1, the lowest order, run in supercell 100/010/002
Crystal: 48 atoms, lattice volume = 614.200 Å³
Magnetization: 0.0000 μB (214.0000 up, 214.0000 down)
Absolute magnetization: 4.2073 μB (∫|ρ↑−ρ↓|, with the PAW one-centre terms)
E sigma→0 (E₀):  -101859.738232 eV

Our DFT code, HSE06, polymorph F1, a rival (uudd in 100/010/002), run in supercell 100/010/002
Crystal: 48 atoms, lattice volume = 614.200 Å³
Magnetization: 0.0000 μB (214.0000 up, 214.0000 down)
Absolute magnetization: 4.2058 μB (∫|ρ↑−ρ↓|, with the PAW one-centre terms)
E sigma→0 (E₀):  -101859.738184 eV

That rival above the lowest order, polymorph F1. It is the closest among the orders that fit one supercell with the lowest, kept their moments before the hybrid and differ from it in the fitted pairs' alignments. The hybrid's difference is rounded to a hundredth of a meV
functional  meV a primitive cell
r²SCAN+U    0.019
HSE06       0.020
other orders that lie below that rival in r²SCAN+U and weren't run in HSE06: 2, the nearest within 0.012 meV of the lowest

No Monte Carlo for polymorph F1, as the fit doesn't determine the couplings: the orders' rms energy is under a tenth of a meV
range of the orders' energies, a spin, over k_B (K): 0.668

The lowest order after its own relaxation in r²SCAN+U+D4, polymorph F1
state         atoms  volume (Å³ an atom)  space group  E (eV)        gap (eV)  moments (μB)
lowest order  24     12.796               P-1          -51025.64649  1.718     Ce +0.95,-0.95



Our DFT code, the run with spin–orbit coupling, polymorph F1. Fully relativistic potentials give this energy a zero of its own.
  R²SCAN+U gives a shell that isn't half full too little orbital moment, in an f shell by several times, so its orbital and total
  moments here are unreliable
Magnetization: |M| = 0.0000 μB,  M = (+0.0000, +0.0000, +0.0000) μB
E sigma→0 (E₀):  -50974.200317 eV
--- Hubbard shell moments (per corrected site; Tr N in electrons; μ in μ_B) ---
  shell 0 (Ce): Tr N=1.1272  μ_S=(+0.9878, -0.0004, +0.0000)  μ_L=(-0.1989, +0.0039, +0.0022)  μ=(+0.7889, +0.0034, +0.0023)
  shell 1 (Ce): Tr N=1.1272  μ_S=(-0.9878, +0.0004, -0.0000)  μ_L=(+0.1989, -0.0039, -0.0022)  μ=(-0.7889, -0.0034, -0.0023)

Our DFT code, high-frequency dielectric tensor by linear response in HSE06, polymorph F1, and the hybrid's share of exact exchange
  4.475   -0.142    0.037
 -0.142    4.598    0.021
  0.037    0.022    4.688
3 / trace = 3 / 13.761 = 0.218
Our DFT code warned that the k-mesh looks too coarse for this response.

On the structure relaxed in r2SCAN+EpsX+D4, polymorph F1 (24 atoms, P-1, 12.681 Å³ an atom). The gaps are between the points of a coarse k-mesh, and so are upper limits
method and order                E (eV)        gap (eV)  net moment (μB)  moments (μB)
r2SCAN+EpsX+D4, lowest order    -51007.01001  2.515     0.0              Ce +0.95,-0.95
r2SCAN+EpsX+D4, parallel spins  -51007.0099   2.475     2.0              Ce +0.95,+0.95
HSE06+D4, lowest order          -50935.38632  1.806     0.0              Ce +0.95,-0.95

The lowest order's own cell after that relaxation, and its moments over 0.3 μB, polymorph F1
a =   6.8478   0.0170   0.0008  (Å; length 6.848)
b =   3.2092   6.1799  -0.0018  (Å; length 6.963)
c =   0.0758   0.0426   7.2009  (Å; length 7.201)
element  fractional position   moment (μB)
Ce       0.0015 0.2496 0.8634  +0.95
Ce       0.9983 0.7510 0.1358  -0.95

Starting structure, polymorph S3, from a relaxation in r²SCAN+rVV10 that didn't meet its tolerances
atoms  volume (Å³ an atom)
24     12.896

Our DFT code, linear response in r²SCAN+U, polymorph S3, in a first state, with U in = Ce 4.0 eV, Cr 4.0 eV, cell repeated 1×1×1
Crystal: 24 atoms, lattice volume = 309.513 Å³
Cr (atom 16 and its equivalents): n₀ = 4.3099, χ₀ = -0.6090 eV⁻¹, χ = -0.1375 eV⁻¹, U = 5.630 eV
Cr (atom 17 and its equivalents): n₀ = 4.3098, χ₀ = -0.6090 eV⁻¹, χ = -0.1375 eV⁻¹, U = 5.632 eV
Cr (atom 18 and its equivalents): n₀ = 4.2335, χ₀ = -0.4911 eV⁻¹, χ = -0.1379 eV⁻¹, U = 5.213 eV
Cr (atom 19 and its equivalents): n₀ = 4.2335, χ₀ = -0.4911 eV⁻¹, χ = -0.1379 eV⁻¹, U = 5.213 eV
Ce (atom 22 and its equivalents): n₀ = 0.6987, χ₀ = -0.3550 eV⁻¹, χ = -0.1140 eV⁻¹, U = 5.956 eV
Ce (atom 23 and its equivalents): n₀ = 0.6987, χ₀ = -0.3550 eV⁻¹, χ = -0.1140 eV⁻¹, U = 5.956 eV

Our DFT code, linear response in r²SCAN+U, polymorph S3, in the lowest state of the search below, with U in = Ce 5.96 eV, Cr 5.42 eV, cell repeated 1×1×1
Crystal: 24 atoms, lattice volume = 309.513 Å³
Cr (atom 16 and its equivalents): n₀ = 4.2945, χ₀ = -0.6091 eV⁻¹, χ = -0.1375 eV⁻¹, U = 5.629 eV
Cr (atom 18 and its equivalents): n₀ = 4.2075, χ₀ = -0.4736 eV⁻¹, χ = -0.1360 eV⁻¹, U = 5.242 eV
Ce (atom 22 and its equivalents): n₀ = 0.5975, χ₀ = -0.2900 eV⁻¹, χ = -0.1092 eV⁻¹, U = 5.707 eV

U by element, polymorph S3. The U used comes from the state before the last search, as the mean over that element's sites, and the last column is how far it moves when recalculated in that search's lowest state
element  U used (eV)  from             change (eV)
Ce       5.96         linear response  -0.25
Cr       5.42         linear response  0.02

Occupation-matrix control in r²SCAN+U, polymorph S3, Cr with 0 electrons on two of the cell's four Cr ions, over which the whole cell's energy is shared, while the others start as they last ended: 1 of 1 starts converged (the shell has 1 high-spin filling), and the lowest 1 are listed
start           above lowest (eV an ion)  gap (eV)  moments (μB)
↑ none, ↓ none  0.0000                    1.61      O |m| 0.00 to 0.29 Cr |m| 0.01 to 1.10 Ce +0.04,+0.04

Occupation-matrix control in r²SCAN+U, polymorph S3, Cr with 1 electrons on two of the cell's four Cr ions, over which the whole cell's energy is shared, while the others start as they last ended: 5 of 5 starts converged, and the lowest 5 end within 1 meV an ion of each other
above lowest (eV an ion)  gap (eV)  moments (μB)
0.0000                    1.61      O |m| 0.01 to 0.29 Cr |m| 0.01 to 1.10 Ce +0.04,+0.04

Occupation-matrix control in r²SCAN+U, polymorph S3, Ce with 0 electrons: 2 of 2 starts converged (its two orbital bases give 1 distinct high-spin filling), and the lowest 2 are listed
start               above lowest (eV an ion)  gap (eV)  moments (μB)
↑ none, ↓ none      0.0000                    1.61      O |m| 0.01 to 0.29 Cr |m| 0.01 to 1.10 Ce +0.04,+0.04
↑ y(z2-x2), ↓ none  0.0000                    1.60      O |m| 0.01 to 0.29 Cr |m| 0.02 to 1.10 Ce +0.04,+0.04

U-ramping in r²SCAN+U, polymorph S3
share of U  E (eV)        gap (eV)
0           -51024.03135  0.73
0.1         -51021.06861  0.889
0.2         -51018.13184  1.04
0.4         -51012.33273  1.306
0.6         -51006.63075  1.506
0.8         -51001.02791  1.596
1           -50995.53201  1.608

The routes to the ground state at that U, polymorph S3. Each is named for its start, which the run is free to leave. The fillings tried have the nominal charge's count of electrons, or one within an electron of it. Where none of them beat the state that the search began with, an element's lowest filling is that state's
route                          E (eV)        gap (eV)  moments (μB)
lowest of all                  -50995.53202  1.605     O |m| 0.01 to 0.29 Cr +0.02,+0.02,+1.10,+1.10 Ce +0.04,+0.04
each element's lowest filling  -50995.53201  1.606     O |m| 0.01 to 0.29 Cr +0.01,+0.01,+1.10,+1.10 Ce +0.04,+0.04
Our code's search              -50995.53202  1.605     O |m| 0.01 to 0.29 Cr +0.02,+0.02,+1.10,+1.10 Ce +0.04,+0.04
U-ramping                      -50995.53201  1.608     O |m| 0.00 to 0.29 Cr +0.01,+0.01,+1.10,+1.10 Ce +0.04,+0.04

The state that goes on, after relaxation of the cell and atoms in r²SCAN+U+D4, polymorph S3
state      atoms  volume (Å³ an atom)  space group  E (eV)        gap (eV)  moments (μB)
filling 1  24     13.109               P-1          -50997.91845  1.504     O |m| 0.01 to 0.36 Cr +0.02,+0.02,+1.21,+1.21 Ce +0.03,+0.03

The primitive cell to which the supercells and wavevectors below refer, and its spins, polymorph S3
a =   0.6211  -6.7584   0.0642  (Å; length 6.787)
b =  -6.7442  -0.0299  -0.0446  (Å; length 6.744)
c =   2.9064   1.9323  -6.8977  (Å; length 7.730)
element  fractional position   moment (μB)
Cr       0.4139 0.8323 0.3035  +1.21
Cr       0.5857 0.1678 0.6973  +1.21

Collinear spin orders in r²SCAN+U, polymorph S3, with the occupation matrices held (which in tests changed such energies by up to about a third): the lowest 14 of 22, each against parallel spins in its own supercell (rows of the matrix on the primitive cell)
supercell    spins     above parallel (meV a primitive cell)  gap (eV)
400/010/001  uuuuuudd  1.809                                  1.52
100/010/004  uuuuuudd  1.885                                  1.52
101/010/004  uuuuuudd  2.158                                  1.52
100/011/004  uuuuuddu  2.740                                  1.52
200/010/001  uudd      3.616                                  1.57
100/010/002  uudd      3.779                                  1.57
101/010/002  uudd      4.311                                  1.59
100/020/001  uddu      4.789                                  1.54
110/020/001  uddu      5.252                                  1.58
100/011/002  uddu      5.481                                  1.60
101/011/002  uddu      6.007                                  1.62
100/010/003  uududd    19.350                                 1.58
100/010/001  ud        50.519                                 1.58
100/010/003  ududdu    50.614                                 1.58

The order that is called the lowest from here on, polymorph S3
uu in 100/010/001

Heisenberg fit, E = −Σ J s·s′ over pairs of unit spins within 7.0 Å, polymorph S3: 22 orders, rms energy 35.083 meV, rms miss of an order that is left out 1.223 meV
pair   distance (Å)  pairs a cell  J (meV)  error (meV)
Cr–Cr  2.93–2.93     1             23.934   0.188
Cr–Cr  5.58–5.58     1             0.423    0.187
Cr–Cr  6.19–6.19     1             0.599    0.183
Cr–Cr  6.34–6.34     1             0.532    0.182
Cr–Cr  6.47–6.47     1             0.440    0.185
Cr–Cr  6.74–6.74     2             0.546    0.093
Cr–Cr  6.79–6.79     2             0.334    0.094




Classical Monte Carlo on the fitted couplings, without anisotropy, polymorph S3. The order parameter m is the root of the spins' share in their strongest wavevector, and the other columns are the largest cell's. χ is from the net moment's mean square with nothing subtracted, so in a cell with a net moment it grows with the cell
T (K)  m, 432 spins  m, 1280 spins  m, 4032 spins  C (k_B a spin)  χ (μB/T a spin)  net moment / saturation  wavevector
6.64   0.889         0.884          0.879          1.12            154              0.879                    0 0 0
8.82   0.847         0.840          0.836          1.04            105              0.836                    0 0 0
10.9   0.798         0.795          0.789          1.22            75.7             0.789                    0 0 0
14.5   0.718         0.703          0.686          1.44            43.2             0.686                    0 0 0
19.2   0.533         0.489          0.476          1.83            15.7             0.476                    0 0 0
23.7   0.265         0.198          0.122          0.79            0.406            0.080                    0 0.071 0.917
31.5   0.200         0.132          0.082          0.61            0.065            0.036                    0 0.071 0.917
41.8   0.179         0.114          0.070          0.53            0.0344           0.030                    0 0.071 0
51.7   0.171         0.108          0.065          0.60            0.0223           0.027                    0.083 0.929 0

Peaks in that Monte Carlo, polymorph S3
spins  peak of m's variance (K)  maximum of smoothed C (K)  its height (k_B a spin)
432    21.92                     20.6                       1.43
1280   20.94                     20                         1.59
4032   20.84                     19.2                       1.57
peak of m's variance for 8 sets of couplings drawn from the fit's errors, each cooled through half as many temperatures, 432 spins (K): 20.9, 19.91, 21.65, 19.38, 21.49, 23.89, 18.96, 20.81
their standard deviation (K): 1.55
m at the lowest temperature (2 K), from the smallest cell to the largest: 0.969, 0.968, 0.967
the largest cell's strongest wavevector at the 37 temperatures below the peak: 0 0 0 at 37
its highest m there: 0.967

The lowest order after its own relaxation in r²SCAN+U+D4, polymorph S3
state         atoms  volume (Å³ an atom)  space group  E (eV)        gap (eV)  moments (μB)
lowest order  24     13.109               P-1          -50997.91845  1.504     O |m| 0.01 to 0.36 Cr +0.02,+0.02,+1.21,+1.21 Ce +0.03,+0.03



Our DFT code, the run with spin–orbit coupling, polymorph S3. Fully relativistic potentials give this energy a zero of its own.
  R²SCAN+U gives a shell that isn't half full too little orbital moment, in an f shell by several times, so its orbital and total
  moments here are unreliable
Magnetization: |M| = 1.9997 μB,  M = (+1.9997, +0.0001, +0.0015) μB
E sigma→0 (E₀):  -50946.611662 eV
--- Hubbard shell moments (per corrected site; Tr N in electrons; μ in μ_B) ---
  shell 0 (Cr): Tr N=4.2913  μ_S=(+0.0170, +0.0000, -0.0000)  μ_L=(-0.0000, -0.0000, +0.0002)  μ=(+0.0170, +0.0000, +0.0001)
  shell 1 (Cr): Tr N=4.2913  μ_S=(+0.0170, +0.0000, -0.0000)  μ_L=(-0.0000, -0.0000, +0.0002)  μ=(+0.0170, +0.0000, +0.0001)
  shell 2 (Cr): Tr N=4.1941  μ_S=(+1.6975, +0.0002, +0.0002)  μ_L=(-0.0120, -0.0002, -0.0005)  μ=(+1.6855, -0.0001, -0.0003)
  shell 3 (Cr): Tr N=4.1941  μ_S=(+1.6970, +0.0002, +0.0002)  μ_L=(-0.0120, -0.0003, -0.0005)  μ=(+1.6850, -0.0001, -0.0003)
  shell 4 (Ce): Tr N=0.5901  μ_S=(+0.0339, +0.0003, -0.0002)  μ_L=(-0.0035, -0.0025, +0.0010)  μ=(+0.0304, -0.0022, +0.0008)
  (the other shells' lines are left out)

Our DFT code, high-frequency dielectric response in HSE06, polymorph S3
The run left the spins that it started with, so it sets no share of exact exchange, and the final method is HSE06+D4.

On the structure relaxed in HSE06+D4, polymorph S3 (24 atoms, P-1, 13.054 Å³ an atom). The gaps are between the points of a coarse k-mesh, and so are upper limits
method and order        E (eV)        gap (eV)  net moment (μB)  moments (μB)
HSE06+D4, lowest order  -50935.44009  2.868     2.0              O |m| 0.00 to 0.12 Cr +0.00,+0.00,+0.79,+0.79 Ce +0.02,+0.02

The lowest order's own cell after that relaxation, and its moments over 0.3 μB, polymorph S3
a =   0.8327  -6.9581   0.1027  (Å; length 7.009)
b =  -6.7128   0.1842   0.0343  (Å; length 6.715)
c =   2.9113   1.9393  -6.7756  (Å; length 7.625)
element  fractional position   moment (μB)
Cr       0.4324 0.8260 0.3004  +0.79
Cr       0.5672 0.1741 0.7005  +0.79

Starting structure, polymorph S44, from a relaxation in r²SCAN+rVV10 that didn't meet its tolerances
atoms  volume (Å³ an atom)
24     13.922

Our DFT code, linear response in r²SCAN+U, polymorph S44, in a first state, with U in = Ce 4.0 eV, Cr 4.0 eV, cell repeated 1×1×1
Crystal: 24 atoms, lattice volume = 334.121 Å³
Cr (atom 16 and its equivalents): n₀ = 4.3143, χ₀ = -0.6433 eV⁻¹, χ = -0.1358 eV⁻¹, U = 5.807 eV
Cr (atom 17 and its equivalents): n₀ = 4.3143, χ₀ = -0.6433 eV⁻¹, χ = -0.1358 eV⁻¹, U = 5.808 eV
Cr (atom 18 and its equivalents): n₀ = 4.3053, χ₀ = -0.6044 eV⁻¹, χ = -0.1342 eV⁻¹, U = 5.796 eV
Cr (atom 19 and its equivalents): n₀ = 4.3053, χ₀ = -0.6044 eV⁻¹, χ = -0.1342 eV⁻¹, U = 5.796 eV
Ce (atom 22 and its equivalents): n₀ = 1.1342, χ₀ = -0.0502 eV⁻¹, χ = -0.0403 eV⁻¹, U = 4.858 eV
Ce (atom 23 and its equivalents): n₀ = 1.1342, χ₀ = -0.0517 eV⁻¹, χ = -0.0414 eV⁻¹, U = 4.798 eV

Our DFT code, linear response in r²SCAN+U, polymorph S44, in the lowest state of the search below, with U in = Ce 4.83 eV, Cr 5.8 eV, cell repeated 1×1×1
Crystal: 24 atoms, lattice volume = 334.121 Å³
Cr (atom 16 and its equivalents): n₀ = 4.2941, χ₀ = -0.6345 eV⁻¹, χ = -0.1384 eV⁻¹, U = 5.647 eV
Cr (atom 18 and its equivalents): n₀ = 4.2858, χ₀ = -0.6018 eV⁻¹, χ = -0.1377 eV⁻¹, U = 5.602 eV
Ce (atom 22 and its equivalents): n₀ = 1.1258, χ₀ = -0.0408 eV⁻¹, χ = -0.0342 eV⁻¹, U = 4.709 eV



Occupation-matrix control in r²SCAN+U, polymorph S44, Cr with 0 electrons: 1 of 1 starts converged (the shell has 1 high-spin filling), and the lowest 1 are listed
start           above lowest (eV an ion)  gap (eV)  moments (μB)
↑ none, ↓ none  0.0000                    1.44      Cr |m| 0.05 to 0.16 Ce +0.93,+0.93

Occupation-matrix control in r²SCAN+U, polymorph S44, Ce with 1 electrons: 11 of 11 starts converged (its two orbital bases give 11 distinct high-spin fillings), and the lowest 10 are listed.
  
start                above lowest (eV an ion)  gap (eV)  moments (μB)
↑ y(z2-x2), ↓ none   0.0000                    1.39      Cr |m| 0.04 to 0.20 Ce +0.93,+0.93
↑ z(x2-y2), ↓ none   0.0000                    1.38      Cr |m| 0.04 to 0.21 Ce +0.93,+0.93
↑ yz2, ↓ none        0.0002                    1.37      Cr |m| 0.04 to 0.21 Ce +0.93,+0.93
↑ y3, ↓ none         0.0015                    1.52      Cr |m| 0.03 to 0.14 Ce +0.94,+0.94
↑ xyz, ↓ none        0.0015                    1.36      Cr |m| 0.04 to 0.23 Ce +0.93,+0.93
↑ xz2, ↓ none        0.0020                    1.48      Cr |m| 0.04 to 0.16 Ce +0.93,+0.93
↑ x3, ↓ none         0.0022                    1.49      Cr |m| 0.02 to 0.16 Ce +0.94,+0.94
↑ y(3x2-y2), ↓ none  0.0025                    1.36      Cr |m| 0.05 to 0.22 Ce +0.93,+0.93
↑ x(y2-z2), ↓ none   0.0027                    1.43      Cr |m| 0.04 to 0.19 Ce +0.93,+0.93
↑ z3, ↓ none         0.1592                    1.20      Cr |m| 0.04 to 0.19 Ce +0.93,+0.93

U-ramping in r²SCAN+U, polymorph S44
share of U  E (eV)        gap (eV)
0           -51024.31294  0.229
0.1         -51021.25906  0.27
0.2         -51018.22951  0.326
0.4         -51012.23819  0.518
0.6         -51006.32099  0.869
0.8         -51000.45254  1.296
1           -50994.61926  1.386

The routes to the ground state at that U, polymorph S44. Each is named for its start, which the run is free to leave. The fillings tried have the nominal charge's count of electrons, or one within an electron of it. Where none of them beat the state that the search began with, an element's lowest filling is that state's
route                          E (eV)        gap (eV)  moments (μB)
lowest of all                  -50994.62246  1.396     Cr +0.20,+0.20,+0.04,+0.04 Ce +0.93,+0.93
each element's lowest filling  -50994.62245  1.402     Cr +0.19,+0.19,+0.04,+0.04 Ce +0.93,+0.93
Our code's search              -50994.62246  1.396     Cr +0.20,+0.20,+0.04,+0.04 Ce +0.93,+0.93
U-ramping                      -50994.61926  1.386     Cr +0.21,+0.21,+0.05,+0.05 Ce +0.93,+0.93

Unlike fillings after relaxation of the cell and atoms in r²SCAN+U+D4, polymorph S44. The spin orders are calculated on filling 1
state      atoms  volume (Å³ an atom)  space group  E (eV)        gap (eV)  moments (μB)
filling 1  24     14.377               P-1          -50996.96491  1.814     Cr +0.03,+0.02,+0.01,+0.01 Ce +0.95,+0.95
filling 2  24     14.365               P-1          -50996.96477  1.814     Cr +0.02,+0.02,+0.01,+0.01 Ce +0.95,+0.95

The primitive cell to which the supercells and wavevectors below refer, and its spins, polymorph S44
a =   6.9062  -0.0249   0.0881  (Å; length 6.907)
b =   0.2764   7.0317   0.0394  (Å; length 7.037)
c =   1.0070   1.2969   7.1235  (Å; length 7.310)
element  fractional position   moment (μB)
Ce       0.3302 0.6881 0.8361  +0.95
Ce       0.6701 0.3126 0.1632  +0.95

Collinear spin orders in r²SCAN+U, polymorph S44, with the occupation matrices held (which in tests changed such energies by up to about a third): the lowest 14 of 24, each against parallel spins in its own supercell (rows of the matrix on the primitive cell)
supercell    spins     above parallel (meV a primitive cell)  gap (eV)
103/010/004  uuuuuudd  0.222                                  1.83
400/010/001  uuuuuudd  0.227                                  1.83
100/011/004  uuuuuudd  0.229                                  1.82
100/040/001  uuuuuudd  0.230                                  1.82
100/010/004  uuuuduud  0.234                                  1.82
100/013/004  uuuuduud  0.236                                  1.83
110/020/001  uddu      0.427                                  1.82
101/011/002  uudd      0.433                                  1.82
200/010/001  uddu      0.439                                  1.82
101/010/002  uudd      0.445                                  1.83
100/020/001  uddu      0.453                                  1.82
200/010/001  uudd      0.454                                  1.82
100/011/002  uudd      0.460                                  1.83
110/020/001  uudd      0.461                                  1.82

The order that is called the lowest from here on, polymorph S44
uu in 100/010/001

Heisenberg fit, E = −Σ J s·s′ over pairs of unit spins within 7.0 Å, polymorph S44: 24 orders, rms energy 0.414 meV, rms miss of an order that is left out 0.145 meV
pair   distance (Å)  pairs a cell  J (meV)  error (meV)
Ce–Ce  4.13–4.13     1             0.051    0.022
Ce–Ce  5.36–5.36     1             0.063    0.022
Ce–Ce  6.08–6.08     1             0.060    0.021
Ce–Ce  6.14–6.14     1             0.065    0.021
Ce–Ce  6.18–6.18     1             0.066    0.021
Ce–Ce  6.71–6.71     1             0.045    0.019
Ce–Ce  6.91–6.91     2             0.025    0.010




Classical Monte Carlo on the fitted couplings, without anisotropy, polymorph S44. The order parameter m is the root of the spins' share in their strongest wavevector, and the other columns are the largest cell's. χ is from the net moment's mean square with nothing subtracted, so in a cell with a net moment it grows with the cell
T (K)  m, 432 spins  m, 1024 spins  m, 3456 spins  C (k_B a spin)  χ (μB/T a spin)  net moment / saturation  wavevector
0.343  0.896         0.893          0.889          1.37            1.6e+03          0.889                    0 0 0
0.455  0.857         0.853          0.847          1.02            1.09e+03         0.847                    0 0 0
0.604  0.800         0.794          0.786          1.36            709              0.786                    0 0 0
0.802  0.710         0.696          0.685          1.62            406              0.685                    0 0 0
1.06   0.505         0.484          0.453          2.27            134              0.453                    0 0 0
1.41   0.195         0.142          0.089          0.45            1.39             0.049                    0 0 0.083
1.88   0.160         0.113          0.068          0.21            0.382            0.030                    0 0 0.083

Peaks in that Monte Carlo, polymorph S44
spins  peak of m's variance (K)  maximum of smoothed C (K)  its height (k_B a spin)
432    1.16                      1.06                       2.07
1024   1.16                      1.14                       2.12
3456   1.14                      1.06                       2.28
peak of m's variance for 8 sets of couplings drawn from the fit's errors, each cooled through half as many temperatures, 432 spins (K): 1.17, 1.16, 1.16, 1.14, 1.05, 1.16, 1.08, 1.19
their standard deviation (K): 0.05
m at the lowest temperature (0.0309 K), from the smallest cell to the largest: 0.991, 0.991, 0.991
the largest cell's strongest wavevector at the 51 temperatures below the peak: 0 0 0 at 51
its highest m there: 0.991

The lowest order after its own relaxation in r²SCAN+U+D4, polymorph S44
state         atoms  volume (Å³ an atom)  space group  E (eV)        gap (eV)  moments (μB)
lowest order  24     14.377               P-1          -50996.96492  1.814     Cr +0.03,+0.02,+0.01,+0.01 Ce +0.95,+0.95



Our DFT code, the run with spin–orbit coupling, polymorph S44. Fully relativistic potentials give this energy a zero of its own.
  R²SCAN+U gives a shell that isn't half full too little orbital moment, in an f shell by several times, so its orbital and total
  moments here are unreliable
Magnetization: |M| = 1.9813 μB,  M = (+1.9813, -0.0001, +0.0000) μB
E sigma→0 (E₀):  -50945.747048 eV
--- Hubbard shell moments (per corrected site; Tr N in electrons; μ in μ_B) ---
  shell 0 (Cr): Tr N=4.2982  μ_S=(+0.0425, +0.0000, -0.0001)  μ_L=(+0.0003, -0.0000, +0.0002)  μ=(+0.0428, -0.0000, +0.0000)
  shell 1 (Cr): Tr N=4.2981  μ_S=(+0.0426, +0.0000, -0.0001)  μ_L=(+0.0003, -0.0000, +0.0002)  μ=(+0.0428, -0.0000, +0.0000)
  shell 2 (Cr): Tr N=4.2855  μ_S=(+0.0166, +0.0000, +0.0001)  μ_L=(-0.0003, -0.0000, -0.0000)  μ=(+0.0163, +0.0000, +0.0001)
  shell 3 (Cr): Tr N=4.2856  μ_S=(+0.0167, +0.0000, +0.0001)  μ_L=(-0.0003, +0.0000, -0.0000)  μ=(+0.0163, +0.0000, +0.0001)
  shell 4 (Ce): Tr N=1.1227  μ_S=(+0.9885, -0.0001, +0.0000)  μ_L=(-0.2044, +0.0028, -0.0078)  μ=(+0.7841, +0.0027, -0.0078)
  (the other shells' lines are left out)

Our DFT code, high-frequency dielectric tensor by linear response in HSE06, polymorph S44, and the hybrid's share of exact exchange
  4.098    0.168    0.007
  0.168    4.141   -0.081
  0.007   -0.080    4.069
3 / trace = 3 / 12.308 = 0.244
Our DFT code warned that the k-mesh looks too coarse for this response.

On the structure relaxed in r2SCAN+EpsX+D4, polymorph S44 (24 atoms, P-1, 13.743 Å³ an atom). The gaps are between the points of a coarse k-mesh, and so are upper limits
method and order              E (eV)        gap (eV)  net moment (μB)  moments (μB)
r2SCAN+EpsX+D4, lowest order  -51004.72351  3.053     2.0              Cr +0.01,+0.01,+0.00,+0.00 Ce +0.95,+0.95
HSE06+D4, lowest order        -50935.3699   1.993     2.0              Cr +0.01,+0.01,+0.00,+0.00 Ce +0.94,+0.94

The lowest order's own cell after that relaxation, and its moments over 0.3 μB, polymorph S44
a =   6.5525   0.0060   0.0257  (Å; length 6.553)
b =   0.2947   7.0614  -0.0613  (Å; length 7.068)
c =   0.8966   1.2073   7.1215  (Å; length 7.279)
element  fractional position   moment (μB)
Ce       0.3515 0.6972 0.8062  +0.95
Ce       0.6488 0.3035 0.1930  +0.95

Starting structure, polymorph S46, from a relaxation in r²SCAN+rVV10 that didn't meet its tolerances
atoms  volume (Å³ an atom)
24     13.780

Our DFT code, linear response in r²SCAN+U, polymorph S46, in a first state, with U in = Ce 4.0 eV, Cr 4.0 eV, cell repeated 2×2×1
Crystal: 96 atoms, lattice volume = 1322.849 Å³
Cr (atom 16 and its equivalents): n₀ = 4.3265, χ₀ = -0.6176 eV⁻¹, χ = -0.1384 eV⁻¹, U = 5.606 eV
Cr (atom 18 and its equivalents): n₀ = 4.2942, χ₀ = -0.6452 eV⁻¹, χ = -0.1379 eV⁻¹, U = 5.700 eV
Ce (atom 22 and its equivalents): n₀ = 1.1481, χ₀ = -0.0590 eV⁻¹, χ = -0.0446 eV⁻¹, U = 5.435 eV

Our DFT code, linear response in r²SCAN+U, polymorph S46, in the lowest state of the search below, with U in = Ce 5.43 eV, Cr 5.65 eV, cell repeated 2×2×1
Crystal: 96 atoms, lattice volume = 1322.849 Å³
Cr (atom 16 and its equivalents): n₀ = 4.3070, χ₀ = -0.6138 eV⁻¹, χ = -0.1383 eV⁻¹, U = 5.600 eV
Cr (atom 18 and its equivalents): n₀ = 4.2678, χ₀ = -0.6049 eV⁻¹, χ = -0.1378 eV⁻¹, U = 5.603 eV
Ce (atom 22 and its equivalents): n₀ = 1.1309, χ₀ = -0.0452 eV⁻¹, χ = -0.0367 eV⁻¹, U = 5.126 eV

U by element, polymorph S46. The U used comes from the state before the last search, as the mean over that element's sites, and the last column is how far it moves when recalculated in that search's lowest state
element  U used (eV)  from             change (eV)
Ce       5.43         linear response  -0.3
Cr       5.65         linear response  -0.05

Occupation-matrix control in r²SCAN+U, polymorph S46, Cr with 0 electrons: 1 of 1 starts converged (the shell has 1 high-spin filling), and the lowest 1 are listed
start           above lowest (eV an ion)  gap (eV)  moments (μB)
↑ none, ↓ none  0.0000                    1.13      Cr |m| 0.00 to 0.03 Ce +0.93,+0.93

Occupation-matrix control in r²SCAN+U, polymorph S46, Ce with 1 electrons: 11 of 11 starts converged (its two orbital bases give 11 distinct high-spin fillings), and the lowest 10 are listed.
  
start                above lowest (eV an ion)  gap (eV)  moments (μB)
↑ x(y2-z2), ↓ none   0.0000                    0.70      O |m| 0.02 to 0.20 Cr |m| 0.09 to 0.48 Ag -0.11,-0.11 Ce +0.92,+0.92
↑ xz2, ↓ none        0.0000                    0.70      O |m| 0.02 to 0.20 Cr |m| 0.09 to 0.48 Ag -0.11,-0.11 Ce +0.92,+0.92
↑ x3, ↓ none         0.0000                    0.70      O |m| 0.02 to 0.20 Cr |m| 0.09 to 0.48 Ag -0.11,-0.11 Ce +0.92,+0.92
↑ x(x2-3y2), ↓ none  0.0002                    0.70      O |m| 0.02 to 0.20 Cr |m| 0.09 to 0.48 Ag -0.11,-0.11 Ce +0.92,+0.92
↑ xyz, ↓ none        0.0248                    1.13      Cr |m| 0.02 to 0.03 Ce +0.93,+0.93
↑ z(x2-y2), ↓ none   0.0377                    0.71      O |m| 0.03 to 0.22 Cr |m| 0.15 to 0.58 Ag -0.12,-0.12 Ce +0.90,+0.90
↑ y(z2-x2), ↓ none   0.0447                    0.74      O |m| 0.00 to 0.20 Cr |m| 0.05 to 0.46 Ag +0.10,+0.10 Ce +0.94,+0.94
↑ yz2, ↓ none        0.0447                    0.74      O |m| 0.00 to 0.20 Cr |m| 0.05 to 0.46 Ag +0.10,+0.10 Ce +0.94,+0.94
↑ y3, ↓ none         0.0525                    0.72      O |m| 0.01 to 0.20 Cr |m| 0.06 to 0.51 Ag -0.11,-0.11 Ce +0.92,+0.92
↑ z3, ↓ none         0.0652                    0.74      O |m| 0.01 to 0.19 Cr |m| 0.06 to 0.44 Ag +0.10,+0.10 Ce +0.94,+0.94

U-ramping in r²SCAN+U, polymorph S46
share of U  E (eV)        gap (eV)
0           -51024.18746  0.071
0.1         -51021.22899  0.162
0.2         -51018.2061   0.228
0.4         -51012.24976  0.419
0.6         -51006.39906  0.664
0.8         -51000.69257  0.854
1           -50994.99384  1.124

The routes to the ground state at that U, polymorph S46. Each is named for its start, which the run is free to leave. The fillings tried have the nominal charge's count of electrons, or one within an electron of it. Where none of them beat the state that the search began with, an element's lowest filling is that state's
route                          E (eV)        gap (eV)  moments (μB)
lowest of all                  -50995.04171  0.699     O |m| 0.02 to 0.20 Cr +0.09,+0.09,+0.48,+0.48 Ag -0.11,-0.11 Ce +0.92,+0.92
each element's lowest filling  -50994.9938   1.136     Cr +0.01,+0.01,-0.03,-0.03 Ce +0.93,+0.93
Our code's search              -50995.0417   0.699     O |m| 0.02 to 0.20 Cr +0.09,+0.09,+0.48,+0.48 Ag -0.11,-0.11 Ce +0.92,+0.92
U-ramping                      -50994.99384  1.124     Cr +0.01,+0.01,-0.04,-0.04 Ce +0.93,+0.93
